# Optical properties: Cs5K5Rb6Tl5Au6Cl18F9, polymorph S7

The nominal charges in Cs5K5Rb6Tl5Au6Cl18F9 are Cs +1, K +1, Rb +1, Tl +1, Au +1, Cl -1 and F -1.

Optical properties of Cs5K5Rb6Tl5Au6Cl18F9 in polymorph S7
Structure: S12 (P1), 54 atoms
Method: independent electrons in r²SCAN+rVV10, shifted by 0.66 eV to HSE06's gap
Left out: excitons, local fields (not in the ±; a field response has them), transitions that need a phonon, spin–orbit coupling in the spectrum, bands over 23 eV up


VASP, static dielectric tensor before the shift
     E(ev)        X           Y           Z          XY          YZ          ZX
    0.000000    3.204489    3.190238    3.183956    0.099737    0.000306    0.032655

VASP, HSE06's levels at the band edges (eV)
 k-point     1 :       0.0000    0.0000    0.0000
  band No.  band energies     occupation
    260      -0.1347      2.00000
    261       0.2039      2.00000
    262       3.9232      0.00000
    263       4.3881      0.00000

Direct transitions in r²SCAN+rVV10, with oscillator strengths f along x, y, z
lowest: 3.060 eV at Γ, (Tl s 35%, F p 24%, Au d 24% and Cl p 10%) → (Au d 29%, Tl p 23% and Cl p 20%), f = 0.0619, 0.0108, 0.1109

First and highest prominent peaks of the mean ε₂ below 14 eV
4.08 eV: 0.51
7.56 eV: 3.54

Colour of daylight after 10 µm (CIELAB)
after the shift: L* 100, a* 0, b* 0
with no shift: L* 100, a* 0, b* 1

Values (± is the change between k-meshes, and at least the last digit; the spectrum's two meshes share their count along a₁ and a₃)
Gap in r²SCAN+rVV10 (eV): 3.06
Gap in HSE06 (eV): 3.72 ± 0.01
Least direct gap after the shift (eV): 3.72 ± 0.01
Gap in HSE06 with r²SCAN's spin–orbit change (eV): 3.59 ± 0.01
Mean electronic permittivity after the shift: 3.03 ± 0.01
Most that the missing bands could add to it, by the sum rule: 0.33
Mean permittivity with no shift: 3.19
Mean index at 589 nm: 1.783 ± 0.003
Birefringence at 589 nm without local fields: 0.064 ± 0.001
Abbe number: 23 ± 1
Energy at which absorption first reaches 1 per µm (eV): 3.72 ± 0.01
Absorption 0.5 eV above the least direct gap (1/µm): 2.0 ± 0.2
Exciton's radius in the hydrogen model (Å): 0.5 (under the model's least radius, 8; binding: no value)
Ideal solar efficiency of a 500 nm film (%): 0.3 ± 0.1
Solar limit of a perfect absorber with the same gap (%): 0.5 ± 0.1



Wall time and hardware
Rough PBE steps, only to start the orbitals (for the spectrum), in VASP at 600 eV, 54 atoms of S12 (P1), 8 k-points, 312 bands: 919 s on 16 CPU cores (AMD EPYC)
r²SCAN+rVV10, self-consistent (for the spectrum), in VASP at 600 eV, 54 atoms of S12 (P1), 8 k-points, 312 bands: 2180 s on 16 CPU cores (AMD EPYC)
r²SCAN+rVV10, dielectric function at the held density (for the spectrum; 2 runs of its k-mesh series together), in VASP at 600 eV, 54 atoms of S12 (P1), 8 k-points, 688 bands: 6610 s on 16 CPU cores (AMD EPYC)
r²SCAN+rVV10, dipoles at single k-points at the held density (for the spectrum), in VASP at 600 eV, 54 atoms of S12 (P1), 1 k-point, 320 bands: 709 s on 16 CPU cores (AMD EPYC)
Rough PBE steps, only to start the orbitals (for HSE06's gap), in VASP at 500 eV, 54 atoms of S12 (P1), 4 k-points, 310 bands: 263 s on 16 CPU cores (AMD EPYC)
r²SCAN, self-consistent (for HSE06's gap), in VASP at 500 eV, 54 atoms of S12 (P1), 4 k-points, 310 bands: 599 s on 16 CPU cores (AMD EPYC)
r²SCAN, continued with the band edges' points (for HSE06's gap), in VASP at 500 eV, 54 atoms of S12 (P1), 4 k-points, 310 bands: 296 s on 16 CPU cores (AMD EPYC)
HSE06, self-consistent from converged r²SCAN orbitals (for HSE06's gap), in VASP at 500 eV, 54 atoms of S12 (P1), 4 k-points, 288 bands: 4345 s on 16 CPU cores (AMD EPYC)
Rough PBE steps, only to start the orbitals (for the error bar of HSE06's gap), in VASP at 500 eV, 54 atoms of S12 (P1), 1 k-point, 312 bands: 81 s on 16 CPU cores (AMD EPYC)
r²SCAN, self-consistent (for the error bar of HSE06's gap), in VASP at 500 eV, 54 atoms of S12 (P1), 1 k-point, 312 bands: 154 s on 16 CPU cores (AMD EPYC)
r²SCAN, continued with the band edges' points (for the error bar of HSE06's gap), in VASP at 500 eV, 54 atoms of S12 (P1), 1 k-point, 312 bands: 96 s on 16 CPU cores (AMD EPYC)
HSE06, self-consistent from converged r²SCAN orbitals (for the error bar of HSE06's gap), in VASP at 500 eV, 54 atoms of S12 (P1), 1 k-point, 288 bands: 343 s on 16 CPU cores (AMD EPYC)
Rough PBE steps, only to start the orbitals (for the spin–orbit change), in VASP at 500 eV, 54 atoms of S12 (P1), 1 k-point, 312 bands: 253 s on 16 CPU cores (AMD EPYC)
r²SCAN, self-consistent (for the spin–orbit change), in VASP at 500 eV, 54 atoms of S12 (P1), 1 k-point, 312 bands: 247 s on 16 CPU cores (AMD EPYC)
r²SCAN, continued with the band edges' points (for the spin–orbit change), in VASP at 500 eV, 54 atoms of S12 (P1), 1 k-point, 312 bands: 192 s on 16 CPU cores (AMD EPYC)
Rough PBE steps, only to start the orbitals of spinors (for the spin–orbit change), in VASP at 500 eV, 54 atoms of S12 (P1), 1 k-point, 620 bands: 691 s on 16 CPU cores (AMD EPYC)
r²SCAN with spin–orbit coupling, self-consistent (for the spin–orbit change), in VASP at 500 eV, 54 atoms of S12 (P1), 1 k-point, 620 bands: 1265 s on 16 CPU cores (AMD EPYC)
r²SCAN with spin–orbit coupling, continued with the band edges' points (for the spin–orbit change), in VASP at 500 eV, 54 atoms of S12 (P1), 1 k-point, 620 bands: 872 s on 16 CPU cores (AMD EPYC)

Further known sources of error: the limited number of empty bands.
